# Phonons of Eu2Mg in DFT: Eu3LuMg

Calculated with VASP (r²SCAN+rVV10) and phonopy.

## The displacements

| Run | Atom | Displacement (Å) | Energy above the undisplaced cell (meV) | Restoring force over displacement (eV/Å²) | Electronic steps |
| --- | --- | --- | --- | --- | --- |
| 1 | Eu 1 | −0.0113 0.0113 −0.0121 | 0.57 | 2.513 | 5 |
| 2 | Mg 19 | −0.0113 0.0113 −0.0121 | 0.42 | 2.142 | 5 |
| 3 | Eu 1 | 0.0113 −0.0113 0.0121 | 0.40 | 2.542 | 5 |
| 4 | Mg 19 | 0.0113 −0.0113 0.0121 | 0.37 | 2.139 | 5 |

## The run that the report quotes

```
       N       E                     dE             d eps       ncg     rms          rms(c)
DAV:   1    -0.739129196052E+03   -0.73913E+03   -0.74501E-05 15496   0.105E-02    0.448E-02
DAV:   2    -0.739129195720E+03    0.33167E-06   -0.61904E-06 10756   0.112E-02    0.425E-02
DAV:   3    -0.739129195259E+03    0.46122E-06   -0.18085E-06  8424   0.755E-03    0.390E-02
DAV:   4    -0.739129194625E+03    0.63360E-06   -0.20384E-06  7224   0.101E-02    0.256E-02
DAV:   5    -0.739129194048E+03    0.57705E-06   -0.10322E-06  6824   0.737E-03
   1 F= -.73912919E+03 E0= -.73905483E+03  d E =-.148735E+00  mag=   140.9526
```

```
  FREE ENERGIE OF THE ION-ELECTRON SYSTEM (eV)
  ---------------------------------------------------
  free  energy   TOTEN  =      -739.12919405 eV

  energy  without entropy=     -738.98045929  energy(sigma->0) =     -739.05482667
 POSITION                                       TOTAL-FORCE (eV/Angst)
 -----------------------------------------------------------------------------------
     10.00639     10.00639     -0.00000         0.003382     -0.003382     -0.003491
      4.00256     12.00767     -6.43333        -0.003236     -0.003413      0.003269
      4.00256      8.00511     -6.43333         0.000197     -0.000655      0.000147
      6.00384     10.00639     -0.00000         0.000655     -0.000197      0.000147
      6.00384      6.00384      0.00000         0.000676      0.000046      0.000229
      0.00000      8.00511     -6.43333         0.000302     -0.000302     -0.001966
      2.00128     10.00639      0.00000         0.003413      0.003236      0.003269
      2.00128      6.00384      0.00000         0.010296     -0.010296      0.010344
      2.00128      2.00128      0.00000        -0.000046     -0.000676      0.000229
      0.01127      7.99384     -1.98118        -0.028507      0.028507     -0.029473
      0.00000      4.00256     -1.99326        -0.000002     -0.003399      0.001492
      6.00384      6.00384      4.44007         0.000237     -0.002391      0.002917
      8.00511      8.00511     -1.99326         0.002391     -0.000237      0.002917
      2.00128     10.00639     -8.42660         0.000109      0.000546      0.001421
      8.00511     12.00767     -1.99326        -0.001219      0.001219      0.001813
      4.00256      8.00511     -1.99326         0.003399      0.000002      0.001492
      4.00256      4.00256     -1.99326        -0.001687      0.001687      0.001113
      4.00256     12.00767     -1.99326        -0.000546     -0.000109      0.001421
      4.00256      4.00256      1.99326         0.005812     -0.005812      0.006807
     -2.00128      6.00384     -4.44007         0.003702      0.000843      0.002228
      4.00256      8.00511      1.99326        -0.001126     -0.000589     -0.002555
      6.00384     10.00639     -4.44007         0.000589      0.001126     -0.002555
      6.00384      6.00384     -4.44007         0.000826      0.000420     -0.001828
      6.00384     14.00895     -4.44007         0.000455     -0.000455      0.002660
      2.00128     10.00639     -4.44007        -0.000843     -0.003702      0.002228
      2.00128      6.00384     -4.44007         0.001190     -0.001190     -0.002447
      8.00511      8.00511      1.99326        -0.000420     -0.000826     -0.001828
 -----------------------------------------------------------------------------------
    total drift:                                0.000093     -0.000093     -0.000103
```

## Frequencies at the wave vectors that the supercell holds, in THz

(0.000, −0.333, −0.333): 0.84 0.85 1.42 1.87 2.27 2.28 4.42 4.84 5.42

(0.333, −0.333, 0.333): 1.18 1.48 1.58 2.06 2.40 2.41 4.50 4.52 4.83
